# A search for the first reaction for S12: Sr4Cu8Si5Se3O24

Its self-consistent runs, the preliminary ones and those for corrections included. Energies and band edges depend on the cutoff and k-points, and different programs and functionals share no zero
| Program | Functional | Cutoff (eV) | Cell | Å³/atom | k-points | Energy (eV) | Pressure (GPa) | Largest force (eV/Å) |
| --- | --- | --- | --- | --- | --- | --- | --- | --- |
| VASP | r2scan+rvv10 (spin) | 500 | Cu2O2 | 10.677 | 42 | −35.73753 |  | 0.0055 |
| VASP | r2scan+rvv10 (spin) | 600 | Cu2O2 | 10.638 | 57 | −35.72753 | −0.049 | 0.0028 |
| VASP | r2scan+rvv10 | 500 | Cu2O2 | 10.638 | 86 | −35.61277 |  | 0.0047 |
| VASP | r2scan+rvv10 (spin) | 500 | Cu2O2 | 10.638 | 86 | −35.73979 |  | 0.0046 |
| VASP | r2scan+rvv10 (spin) | 500 | Cu2O2 | 10.638 | 86 | −35.78829 |  | 0.0045 |
| VASP | r2scan+rvv10 (spin) | 500 | Cu4O4 | 10.638 | 48 | −71.57899 |  | 0.0021 |
| VASP | r2scan+rvv10 (spin) | 500 | Cu4O4 | 10.638 | 48 | −71.57279 |  | 0.0023 |
| VASP | r2scan+rvv10 (spin) | 500 | Cu4O4 | 10.638 | 50 | −71.60525 |  | 0.1669 |
| VASP | r2scan+rvv10 (spin) | 500 | Cu2O2 | 10.638 | 95 | −35.73916 |  | 0.0037 |
| VASP | r2scan+rvv10 (spin) | 500 | Cu8O8 | 10.638 | 24 | −143.19534 |  | 0.0030 |
| VASP | r2scan+rvv10 (spin) | 500 | Cu4O4 | 10.638 | 44 | −71.63954 |  | 0.0031 |
| VASP | r2scan+rvv10 (spin) | 500 | Cu2O2 | 10.638 | 88 | −35.73871 |  | 0.0046 |
| VASP | r2scan+rvv10 (spin) | 600 | Cu4O4 | 10.655 | 21 | −71.61344 | 0.154 | 0.0060 |
| VASP | r2scan+rvv10 | 600 | Cu2O2 | 10.624 | 57 | −35.60777 | −0.078 | 0.0116 |
| VASP | r2scan+rvv10 (spin) | 600 | Cu4O4 | 10.655 | 58 | −71.61342 | −0.013 | 0.0072 |
| VASP | r2scan+rvv10 | 600 | Cu2O2 | 10.624 | 728 | −35.60752 | −0.036 | 0.0120 |
| VASP | r2scan+rvv10 (spin) | 500 | Cu6Se4 | 17.336 | 8 | −121.78538 |  | 0.0428 |
| VASP | r2scan+rvv10 (spin) | 600 | Cu6Se4 | 17.065 | 12 | −121.77537 | 0.051 | 0.0055 |
| VASP | r2scan+rvv10 | 500 | Cu6Se4 | 17.065 | 26 | −121.79115 |  | 0.0293 |
| VASP | r2scan+rvv10 (spin) | 500 | Cu6Se4 | 17.065 | 26 | −121.79847 |  | 0.0218 |
| VASP | r2scan+rvv10 (spin) | 600 | Cu6Se4 | 17.065 | 42 | −121.77270 | −0.048 | 0.0100 |
| VASP | r2scan+rvv10 (spin) | 500 | Si3O6 | 12.652 | 13 | −88.07432 |  | 0.0494 |
| VASP | r2scan+rvv10 | 600 | Si3O6 | 12.206 | 7 | −88.09408 | −0.076 | 0.0245 |
| VASP | r2scan+rvv10 | 600 | Si3O6 | 12.206 | 27 | −88.09413 | −0.072 | 0.0242 |
| VASP | r2scan+rvv10 (spin) | 500 | Sr2Se2O6 | 15.346 | 14 | −123.10687 |  | 0.1273 |
| VASP | r2scan+rvv10 | 600 | Sr2Se2O6 | 15.009 | 11 | −123.12702 | −0.009 | 0.0089 |
| VASP | r2scan+rvv10 | 600 | Sr2Se2O6 | 15.009 | 48 | −123.12686 | −0.021 | 0.0090 |
| VASP | r2scan+rvv10 (spin) | 500 | Sr6Si6O18 | 14.964 | 6 | −372.47990 |  | 0.1461 |
| VASP | r2scan+rvv10 | 600 | Sr6Si6O18 | 14.727 | 6 | −372.52200 | −0.017 | 0.0050 |
| VASP | r2scan+rvv10 | 600 | Sr6Si6O18 | 14.727 | 20 | −372.52221 | −0.023 | 0.0053 |
| VASP | r2scan+rvv10 | 600 | O1H2 | 650.000 | 1 | −15.06425 | −0.002 | 0.0013 |
| VASP | r2scan+rvv10 | 600 | O1H2 | 650.000 | 1 | −15.06426 | −0.002 | 0.0012 |
| VASP | r2scan+rvv10 (spin) | 500 | H24O12 | 7.553 | 6 | −189.25167 |  | 0.1471 |
| VASP | r2scan+rvv10 | 600 | H24O12 | 7.623 | 6 | −189.36414 | 0.038 | 0.0126 |
| VASP | r2scan+rvv10 | 600 | H24O12 | 7.623 | 16 | −189.36346 | −0.243 | 0.0133 |
| VASP | r2scan+rvv10 (spin) | 500 | H24O12 | 7.799 | 6 | −189.14530 |  | 0.1302 |
| VASP | r2scan+rvv10 | 600 | H24O12 | 7.701 | 6 | −189.29032 | 0.011 | 0.0062 |
| VASP | r2scan+rvv10 | 600 | H24O12 | 7.701 | 18 | −189.29003 | −0.193 | 0.0065 |
| VASP | r2scan+rvv10 (spin) | 500 | H8O4 | 6.227 | 12 | −63.04217 |  | 0.1829 |
| VASP | r2scan+rvv10 | 600 | H8O4 | 6.065 | 12 | −63.09342 | 0.128 | 0.0228 |
| VASP | r2scan+rvv10 | 600 | H8O4 | 6.065 | 40 | −63.09322 | −0.156 | 0.0229 |
| VASP | r2scan+rvv10 (spin) | 500 | Cu4Se4 | 19.697 | 7 | −100.33970 |  | 0.0917 |
| VASP | r2scan+rvv10 | 600 | Cu4Se4 | 19.409 | 14 | −100.39428 | 0.002 | 0.0152 |
| VASP | r2scan+rvv10 (spin) | 500 | Cu4Se4 | 19.409 | 25 | −100.38199 |  | 0.0774 |
| VASP | r2scan+rvv10 | 500 | Cu4Se4 | 19.409 | 25 | −100.38199 |  | 0.0779 |
| VASP | r2scan+rvv10 | 600 | Cu4Se4 | 19.409 | 50 | −100.36424 | 0.090 | 0.0505 |
| VASP | r2scan+rvv10 (spin) | 500 | Sr4Si4H8O16 | 11.453 | 6 | −311.72873 |  | 0.1380 |
| VASP | r2scan+rvv10 | 600 | Sr4Si4H8O16 | 11.252 | 6 | −311.78989 | 0.006 | 0.0149 |
| VASP | r2scan+rvv10 | 600 | Sr4Si4H8O16 | 11.252 | 18 | −311.78985 | −0.035 | 0.0146 |
| VASP | r2scan+rvv10 (spin) | 500 | Sr4Si16Cu4O40 | 13.406 | 4 | −671.74578 |  | 0.0609 |
| VASP | r2scan+rvv10 (spin) | 600 | Sr4Si16Cu4O40 | 13.184 | 3 | −671.78348 | 0.113 | 0.0211 |
| VASP | r2scan+rvv10 | 500 | Sr4Si16Cu4O40 | 13.184 | 4 | −669.52498 |  | 0.0707 |
| VASP | r2scan+rvv10 (spin) | 500 | Sr4Si16Cu4O40 | 13.184 | 4 | −671.82246 |  | 0.0188 |
| VASP | r2scan+rvv10 (spin) | 500 | Sr4Si16Cu4O40 | 13.184 | 4 | −671.82231 |  | 0.0182 |
| VASP | r2scan+rvv10 (spin) | 500 | Sr4Si16Cu4O40 | 13.184 | 4 | −671.82249 |  | 0.0182 |
| VASP | r2scan+rvv10 (spin) | 600 | Sr4Si16Cu4O40 | 13.184 | 9 | −671.78486 | 0.114 | 0.0209 |
| VASP | r2scan+rvv10 (spin) | 500 | Sr4Se4O12 | 15.347 | 8 | −246.23506 |  | 0.1418 |
| VASP | r2scan+rvv10 | 600 | Sr4Se4O12 | 15.021 | 6 | −246.24660 | −0.024 | 0.0101 |
| VASP | r2scan+rvv10 | 600 | Sr4Se4O12 | 15.021 | 22 | −246.25183 | −0.006 | 0.0173 |
| VASP | r2scan+rvv10 (spin) | 500 | Sr4Si8H24O32 | 9.626 | 6 | −555.31231 |  | 0.1832 |
| VASP | r2scan+rvv10 | 600 | Sr4Si8H24O32 | 9.554 | 4 | −555.48472 | −0.055 | 0.0326 |
| VASP | r2scan+rvv10 | 600 | Sr4Si8H24O32 | 9.554 | 15 | −555.48615 | −0.202 | 0.0322 |
